# Phonons of K2SeO3 in DFT: K6CaPbSe4O12F2

Calculated with VASP (r²SCAN+rVV10) and phonopy.

## The displacements

| Run | Atom | Displacement (Å) | Energy above the undisplaced cell (meV) | Restoring force over displacement (eV/Å²) | Electronic steps |
| --- | --- | --- | --- | --- | --- |
| 1 | O 1 | 0.0000 −0.0200 0.0000 | 3.18 | 14.541 | 10 |
| 2 | O 1 | 0.0173 0.0100 0.0000 | 1.56 | 6.150 | 10 |
| 3 | O 1 | 0.0000 0.0000 0.0200 | 2.06 | 8.652 | 10 |
| 4 | K 37 | 0.0000 −0.0122 0.0158 | 0.98 | 3.338 | 10 |
| 5 | K 43 | 0.0000 −0.0122 0.0158 | 0.78 | 2.373 | 10 |
| 6 | K 49 | 0.0000 −0.0122 0.0158 | 1.16 | 4.186 | 10 |
| 7 | Se 61 | 0.0000 −0.0122 0.0158 | 7.81 | 37.713 | 10 |
| 8 | O 1 | −0.0000 0.0200 0.0000 | 3.40 | 15.237 | 10 |
| 9 | O 1 | −0.0173 −0.0100 0.0000 | 1.54 | 6.153 | 10 |
| 10 | O 1 | 0.0000 0.0000 −0.0200 | 2.03 | 8.613 | 9 |
| 11 | K 43 | −0.0000 0.0122 −0.0158 | 0.80 | 2.347 | 10 |
| 12 | Se 61 | −0.0000 0.0122 −0.0158 | 7.56 | 35.959 | 10 |
| 13 | K 37 | −0.0000 0.0122 −0.0158 | 0.98 | 3.340 | 10 |
| 14 | K 49 | −0.0000 0.0122 −0.0158 | 1.16 | 4.184 | 10 |

## The run that the report quotes

```
DAV:   4    -0.691876294817E+03    0.42595E-03   -0.11943E-02   968   0.428E-01    0.504E-01
DAV:   5    -0.691875492147E+03    0.80267E-03   -0.98382E-03   992   0.264E-01    0.478E-01
DAV:   6    -0.691875854785E+03   -0.36264E-03   -0.26127E-03  1104   0.143E-01    0.268E-01
DAV:   7    -0.691875647129E+03    0.20766E-03   -0.70031E-04  1056   0.102E-01    0.100E-01
DAV:   8    -0.691875663395E+03   -0.16266E-04   -0.20370E-04   992   0.406E-02    0.126E-02
DAV:   9    -0.691875667609E+03   -0.42138E-05   -0.19761E-05   848   0.194E-02    0.670E-03
DAV:  10    -0.691875668422E+03   -0.81328E-06   -0.23922E-06   504   0.636E-03
   1 F= -.69187567E+03 E0= -.69187567E+03  d E =-.788242E-20
```

```
  FREE ENERGIE OF THE ION-ELECTRON SYSTEM (eV)
  ---------------------------------------------------
  free  energy   TOTEN  =      -691.87566842 eV

  energy  without entropy=     -691.87566842  energy(sigma->0) =     -691.87566842
 POSITION                                       TOTAL-FORCE (eV/Angst)
 -----------------------------------------------------------------------------------
      4.14286      0.69088      1.81598         0.235334     -0.277053      0.283526
      1.09571     -4.58694      1.81598        -0.002006      0.000815     -0.001483
      7.19001     -4.58694      1.81598         0.004500     -0.001701     -0.000510
      4.14286      0.69088      8.66683         0.001713     -0.004209     -0.003036
      1.09571     -4.58694      8.66683         0.002321     -0.003360     -0.002238
      7.19001     -4.58694      8.66683         0.001876     -0.003219     -0.002236
      3.42456     -7.31326      1.81598        -0.008397     -0.083546      0.047425
      0.37741     -2.03544      1.81598         0.004338      0.007552      0.000935
      6.47171     -2.03544      1.81598         0.001626      0.008290      0.000905
      3.42456     -7.31326      8.66683         0.001852      0.003509     -0.003471
      0.37741     -2.03544      8.66683         0.002419      0.003492     -0.002135
      6.47171     -2.03544      8.66683         0.002438      0.003357     -0.002027
      1.57404     -9.21108      1.81598        -0.221862     -0.104204      0.219619
      7.66834      1.34456      1.81598        -0.007885     -0.000755      0.000631
      4.62119     -3.93326      1.81598        -0.002221      0.004124     -0.000769
      1.57404     -9.21108      8.66683        -0.004119     -0.000073     -0.003243
      7.66834      1.34456      8.66683        -0.003812      0.000501     -0.002285
      4.62119     -3.93326      8.66683        -0.004373      0.000115     -0.002209
      8.04575     -0.69088      5.03488        -0.003325      0.004000     -0.000206
      4.99860     -5.96870      5.03488         0.000146      0.002958      0.003465
      1.95144     -0.69088      5.03488        -0.001732      0.006168     -0.003247
      8.04575     -0.69088     11.88573        -0.006224      0.005592      0.001418
      4.99860     -5.96870     11.88573         0.001006      0.004977     -0.000220
      1.95144     -0.69088     11.88573        -0.001691     -0.002691      0.002163
      1.47311     -6.62238      5.03488         0.003208     -0.002244      0.001550
      7.56742      3.93326      5.03488         0.004613     -0.000349      0.001041
      4.52026     -1.34456      5.03488         0.004345      0.001845     -0.001596
      1.47311     -6.62238     11.88573        -0.003217      0.001016     -0.000032
      7.56742      3.93326     11.88573         0.008372      0.001389     -0.000479
      4.52026     -1.34456     11.88573         0.005716     -0.000515      0.003267
      8.76405     -3.24238      5.03488        -0.001778     -0.004327     -0.000363
      5.71690      2.03544      5.03488        -0.003658     -0.007444     -0.001474
      2.66975     -3.24238      5.03488        -0.002292      0.000100      0.001247
      8.76405     -3.24238     11.88573        -0.004425     -0.004900      0.001003
      5.71690      2.03544     11.88573         0.002138     -0.004134      0.000041
      2.66975     -3.24238     11.88573        -0.001918     -0.001248      0.003280
      6.09430     -0.00000      0.00000         0.001400      0.001654     -0.006165
      3.04715     -5.27782      0.00000         0.000459     -0.013913      0.003270
      0.00000      0.00000      0.00000         0.000264      0.001179     -0.004644
      6.09430     -0.00000      6.85085         0.000439     -0.000086      0.001473
      3.04715     -5.27782      6.85085         0.000066     -0.000183      0.000331
      0.00000      0.00000      6.85085        -0.000394      0.000010      0.001071
      0.00000     -7.03710      2.47507         0.002722      0.002349     -0.001007
      6.09430      3.51855      2.47507        -0.003037      0.004032     -0.001517
      3.04715     -1.75927      2.47507        -0.000739     -0.014023      0.004360
      0.00000     -7.03710      9.32592         0.000331     -0.000118      0.001831
      6.09430      3.51855      9.32592        -0.000207     -0.000155      0.001984
      3.04715     -1.75927      9.32592        -0.000071      0.000106      0.001378
      6.09430     -0.00000      3.42543         0.007626     -0.002721      0.005675
      3.04715     -5.27782      3.42543         0.000831     -0.004117     -0.003418
      0.00000      0.00000      3.42543        -0.006848     -0.003321      0.004255
      6.09430     -0.00000     10.27628         0.000020      0.000566      0.000318
      3.04715     -5.27782     10.27628         0.000216     -0.000939      0.001947
      0.00000      0.00000     10.27628         0.000407      0.000413      0.001004
      3.04715      1.75927      4.37578        -0.000081      0.007711      0.022435
      0.00000     -3.51855      4.37578         0.000062     -0.000323     -0.000248
      6.09430     -3.51855      4.37578        -0.000143     -0.001003     -0.000316
      3.04715      1.75927     11.22664        -0.000102      0.001159      0.014073
      0.00000     -3.51855     11.22664        -0.000279     -0.000219     -0.000382
      6.09430     -3.51855     11.22664         0.000093     -0.000648     -0.000308
      3.04715      1.74706      1.09480        -0.006004      0.476057     -0.586748
      0.00000     -3.51855      1.07896         0.003415     -0.004358     -0.003704
      6.09430     -3.51855      1.07896        -0.003527     -0.004405     -0.003662
      3.04715      1.75927      7.92981         0.000116      0.000656      0.000598
      0.00000     -3.51855      7.92981        -0.000136     -0.000350     -0.000802
      6.09430     -3.51855      7.92981         0.000252     -0.000428     -0.000807
      0.00000     -7.03710      5.77189         0.000633      0.000611      0.003162
      6.09430      3.51855      5.77189        -0.000928      0.003305      0.002081
      3.04715     -1.75927      5.77189         0.000040     -0.003366      0.004226
      0.00000     -7.03710     12.62274         0.010373     -0.000297      0.000899
      6.09430      3.51855     12.62274        -0.006645     -0.002187      0.004049
      3.04715     -1.75927     12.62274        -0.003648      0.003524     -0.004945
 -----------------------------------------------------------------------------------
    total drift:                                0.000127     -0.000956      0.000109
```

## Frequencies at the wave vectors that the supercell holds, in THz

(0.333, 0.333, 0.000): 0.99 0.99 1.84 2.26 2.35 2.35 2.64 2.82 2.82 3.38 3.38 3.54 3.93 4.31 4.31 4.60 4.60 4.81 4.81 5.07 5.17 5.43 5.43 5.91 10.79 10.87 11.11 11.11 12.81 12.81 22.95 22.99 22.99 24.48 24.69 24.69

(0.333, 0.333, 0.500): 1.15 1.15 1.86 2.31 2.58 2.58 2.68 2.68 3.17 3.51 3.51 3.51 3.69 4.17 4.17 4.64 4.65 4.65 4.87 4.87 5.46 5.46 5.53 5.87 10.72 10.94 10.96 10.96 12.92 12.92 22.94 22.94 23.44 23.87 24.69 24.69

(0.000, 0.000, 0.500): 1.29 1.29 1.73 1.73 2.09 3.20 3.23 3.30 3.30 3.51 3.51 3.53 3.91 3.91 3.97 3.97 4.09 4.61 4.90 4.90 5.20 5.20 5.27 6.53 10.71 10.71 10.87 10.87 13.34 13.39 22.72 22.72 22.78 22.78 24.80 24.98
